# Ordering by a cluster expansion and Monte Carlo: Si3Sn2Se9O

DFT here is VASP in r²SCAN+rVV10.

## The cells

The lattice of Si3Sn2Se9O (F3), in its primitive cell (Å, degrees and fractional coordinates), with the shared sites' fillings Si 0.6, Sn 0.4
P1; a 4.844, b 12.144, c 14.866, α 113.3, β 99.3, γ 90.6
Si/Sn 0.214 0.481 0.981
Se 0.013 0.948 0.139
Se 0.935 0.076 0.916
Si/Sn 0.838 0.126 0.248
Se 0.635 0.064 0.359
Se 0.514 0.660 0.075
Si/Sn 0.419 0.696 0.386
O 0.230 0.209 0.519
Se 0.122 0.771 0.285
Si/Sn 0.020 0.792 0.588
Se 0.812 0.192 0.677
Se 0.713 0.871 0.491
Si/Sn 0.608 0.365 0.782
Se 0.415 0.300 0.892
Se 0.321 0.962 0.702
Si/Sn 0.728 0.001 0.018
Se 0.018 0.415 0.089
Se 0.914 0.544 0.868
Si/Sn 0.817 0.593 0.184
Se 0.620 0.522 0.290
Se 0.536 0.173 0.126
Si/Sn 0.439 0.246 0.446
Se 0.232 0.622 0.491
Se 0.154 0.303 0.329
Si/Sn 0.064 0.306 0.615
Se 0.839 0.731 0.701
Se 0.758 0.418 0.548
Si/Sn 0.134 0.903 0.816
Se 0.430 0.825 0.916
O 0.334 0.402 0.707

The last line of VASP's OSZICAR on the fine mesh, in eV for the primitive cell
F3-1, 30 atoms: 1 F= -.43585423E+03 E0= -.43585423E+03  d E =-.303682E-25
O2, 30 atoms: 1 F= -.43582077E+03 E0= -.43582077E+03  d E =-.412789E-11
O3, 30 atoms: 1 F= -.43580420E+03 E0= -.43580420E+03  d E =-.749157E-17
F3-8, 60 atoms: 1 F= -.87156095E+03 E0= -.87156095E+03  d E =-.481118E-22
O5, 30 atoms: 1 F= -.43571512E+03 E0= -.43571512E+03  d E =-.161948E-16
O6, 30 atoms: 1 F= -.43570961E+03 E0= -.43570961E+03  d E =-.278218E-16
O7, 30 atoms: 1 F= -.43569050E+03 E0= -.43569050E+03  d E =-.124818E-11
O8, 30 atoms: 1 F= -.43561637E+03 E0= -.43561637E+03  d E =-.252629E-21
O9, 30 atoms: 1 F= -.43560346E+03 E0= -.43560346E+03  d E =-.254268E-21
O10, 30 atoms: 1 F= -.43556724E+03 E0= -.43556724E+03  d E =-.419106E-26
O11, 30 atoms: 1 F= -.43552987E+03 E0= -.43552987E+03  d E =-.275911E-15
O12, 30 atoms: 1 F= -.43538833E+03 E0= -.43538833E+03  d E =-.551056E-11
O13, 30 atoms: 1 F= -.43495847E+03 E0= -.43495847E+03  d E =-.142169E-19
O14, 30 atoms: 1 F= -.43493359E+03 E0= -.43493359E+03  d E =-.591791E-15
O15, 30 atoms: 1 F= -.43488664E+03 E0= -.43488664E+03  d E =-.498386E-25
O16, 30 atoms: 1 F= -.43400434E+03 E0= -.43400434E+03  d E =-.458919E-15

Orderings in DFT, in meV per atom from the lowest. Those without an earlier name are named O with their rank
| Ordering | Atoms | Space group | Volume (Å³/atom) | Gap in r²SCAN+rVV10 (eV) | DFT | Predicted with it left out |
| --- | --- | --- | --- | --- | --- | --- |
| F3-1 | 30 | P1 | 26.73 | 1.399 | 0.00 | −0.05 |
| O2 | 30 | P1 | 26.94 | 1.501 | 1.12 | 2.06 |
| O3 | 30 | P1 | 26.79 | 1.397 | 1.67 | 1.12 |
| F3-8 | 60 | P1 | 26.75 | 1.462 | 2.46 | 1.83 |
| O5 | 30 | P1 | 26.76 | 1.409 | 4.64 | 4.87 |
| O6 | 30 | P1 | 27.11 | 1.274 | 4.82 | 3.89 |
| O7 | 30 | P1 | 26.86 | 1.641 | 5.46 | 5.88 |
| O8 | 30 | P1 | 27.10 | 1.321 | 7.93 | 7.07 |
| O9 | 30 | P1 | 27.17 | 1.649 | 8.36 | 8.28 |
| O10 | 30 | P1 | 27.16 | 1.451 | 9.57 | 11.20 |
| O11 | 30 | P1 | 26.89 | 1.408 | 10.81 | 11.44 |
| O12 | 30 | P1 | 27.27 | 1.375 | 15.53 | 15.67 |
| O13 | 30 | P1 | 26.87 | 1.297 | 29.86 | 29.50 |
| O14 | 30 | P1 | 26.95 | 1.464 | 30.69 | 30.63 |
| O15 | 30 | P1 | 27.02 | 1.099 | 32.25 | 32.38 |
| O16 | 30 | P1 | 27.04 | 1.186 | 61.66 | 60.94 |

## The lowest new orderings as DFT relaxed them

O2: a 4.758, b 12.416, c 15.081, α 112.9, β 98.8, γ 90.9
Sn 0.198 0.470 0.958
Se 0.002 0.943 0.128
Se 0.936 0.070 0.920
Sn 0.836 0.128 0.252
Se 0.604 0.070 0.372
Se 0.502 0.662 0.062
Sn 0.426 0.703 0.402
O 0.215 0.218 0.515
Se 0.127 0.782 0.288
Si 0.033 0.803 0.610
Se 0.801 0.193 0.662
Se 0.764 0.882 0.517
Si 0.584 0.352 0.758
Se 0.440 0.286 0.865
Se 0.323 0.964 0.717
Si 0.727 0.004 0.020
Se 0.016 0.403 0.081
Se 0.856 0.526 0.836
Sn 0.815 0.593 0.180
Se 0.624 0.517 0.295
Se 0.535 0.169 0.115
Si 0.432 0.246 0.451
Se 0.216 0.635 0.519
Se 0.199 0.308 0.338
Si 0.058 0.300 0.604
Se 0.848 0.746 0.718
Se 0.753 0.406 0.545
Si 0.136 0.908 0.824
Se 0.430 0.840 0.922
O 0.313 0.382 0.691
Energy 1.12 meV per atom.

O3: a 4.735, b 12.372, c 15.154, α 113.2, β 98.8, γ 91.0
Sn 0.206 0.476 0.968
Se 0.021 0.946 0.145
Se 0.959 0.070 0.902
Sn 0.835 0.134 0.259
Se 0.605 0.075 0.379
Se 0.544 0.661 0.077
Sn 0.419 0.695 0.388
O 0.219 0.222 0.524
Se 0.089 0.764 0.274
Si 0.027 0.795 0.596
Se 0.804 0.196 0.670
Se 0.756 0.877 0.504
Si 0.591 0.357 0.767
Se 0.442 0.290 0.873
Se 0.326 0.955 0.704
Sn 0.727 0.002 0.016
Se 0.992 0.418 0.090
Se 0.866 0.532 0.845
Si 0.815 0.591 0.179
Se 0.639 0.516 0.277
Se 0.527 0.185 0.130
Si 0.434 0.251 0.459
Se 0.208 0.626 0.505
Se 0.201 0.315 0.349
Si 0.062 0.304 0.613
Se 0.835 0.738 0.703
Se 0.758 0.412 0.556
Si 0.131 0.899 0.810
Se 0.392 0.819 0.905
O 0.319 0.386 0.701
Energy 1.67 meV per atom.

O5: a 4.719, b 12.380, c 15.257, α 113.8, β 98.4, γ 91.7
Si 0.200 0.469 0.959
Se 0.013 0.942 0.144
Se 0.964 0.073 0.907
Sn 0.836 0.132 0.262
Se 0.603 0.073 0.380
Se 0.468 0.648 0.050
Sn 0.422 0.698 0.390
O 0.220 0.222 0.527
Se 0.123 0.779 0.280
Si 0.028 0.798 0.598
Se 0.801 0.197 0.671
Se 0.765 0.879 0.508
Si 0.593 0.358 0.770
Se 0.411 0.301 0.876
Se 0.330 0.959 0.708
Sn 0.727 0.003 0.018
Se 0.032 0.403 0.063
Se 0.899 0.527 0.854
Sn 0.806 0.587 0.167
Se 0.615 0.509 0.281
Se 0.536 0.187 0.135
Si 0.438 0.251 0.463
Se 0.203 0.628 0.505
Se 0.207 0.314 0.353
Si 0.067 0.306 0.617
Se 0.831 0.740 0.703
Se 0.767 0.412 0.559
Si 0.131 0.902 0.811
Se 0.387 0.820 0.904
O 0.329 0.389 0.703
Energy 4.64 meV per atom.

O6: a 4.752, b 12.499, c 15.086, α 112.9, β 98.7, γ 91.1
Sn 0.202 0.469 0.961
Se 0.002 0.945 0.131
Se 0.938 0.068 0.922
Sn 0.840 0.130 0.253
Se 0.605 0.075 0.374
Se 0.507 0.662 0.064
Si 0.420 0.699 0.392
O 0.219 0.221 0.517
Se 0.152 0.774 0.294
Sn 0.019 0.797 0.597
Se 0.803 0.194 0.663
Se 0.683 0.871 0.490
Si 0.587 0.352 0.760
Se 0.441 0.287 0.868
Se 0.329 0.973 0.724
Si 0.728 0.004 0.023
Se 0.014 0.404 0.084
Se 0.860 0.524 0.838
Sn 0.817 0.594 0.182
Se 0.602 0.532 0.302
Se 0.537 0.170 0.117
Si 0.435 0.250 0.452
Se 0.255 0.623 0.492
Se 0.202 0.310 0.338
Si 0.061 0.302 0.606
Se 0.847 0.742 0.727
Se 0.760 0.408 0.547
Si 0.137 0.907 0.826
Se 0.429 0.841 0.926
O 0.317 0.382 0.694
Energy 4.82 meV per atom.

O7: a 4.727, b 12.397, c 15.191, α 113.1, β 98.3, γ 92.1
Sn 0.196 0.469 0.956
Se 0.006 0.963 0.164
Se 0.973 0.076 0.914
Si 0.833 0.134 0.258
Se 0.619 0.077 0.363
Se 0.512 0.662 0.063
Sn 0.430 0.701 0.400
O 0.217 0.214 0.513
Se 0.137 0.780 0.288
Si 0.035 0.801 0.607
Se 0.792 0.191 0.658
Se 0.775 0.881 0.514
Si 0.582 0.352 0.754
Se 0.434 0.286 0.861
Se 0.338 0.961 0.715
Sn 0.732 0.008 0.027
Se 0.011 0.400 0.076
Se 0.862 0.527 0.834
Sn 0.815 0.590 0.179
Se 0.616 0.512 0.292
Se 0.552 0.189 0.149
Si 0.427 0.245 0.447
Se 0.210 0.632 0.515
Se 0.158 0.300 0.337
Si 0.056 0.297 0.601
Se 0.836 0.744 0.713
Se 0.756 0.406 0.544
Si 0.136 0.905 0.820
Se 0.391 0.825 0.915
O 0.312 0.381 0.688
Energy 5.46 meV per atom.

O8: a 4.735, b 12.559, c 14.993, α 112.1, β 98.3, γ 92.3
Sn 0.207 0.473 0.971
Se 0.006 0.954 0.141
Se 0.916 0.083 0.931
Sn 0.840 0.135 0.261
Se 0.599 0.082 0.383
Se 0.557 0.654 0.075
Si 0.416 0.686 0.375
O 0.219 0.228 0.524
Se 0.124 0.749 0.273
Sn 0.017 0.787 0.580
Se 0.798 0.201 0.671
Se 0.681 0.858 0.469
Si 0.589 0.358 0.768
Se 0.432 0.290 0.875
Se 0.334 0.969 0.698
Si 0.729 0.010 0.031
Se 0.983 0.415 0.094
Se 0.874 0.528 0.846
Si 0.819 0.586 0.179
Se 0.616 0.526 0.285
Se 0.534 0.171 0.123
Si 0.438 0.256 0.459
Se 0.251 0.613 0.478
Se 0.209 0.313 0.343
Si 0.064 0.309 0.614
Se 0.819 0.726 0.705
Se 0.768 0.413 0.552
Sn 0.133 0.908 0.822
Se 0.455 0.840 0.938
O 0.323 0.388 0.701
Energy 7.93 meV per atom.

O9: a 4.713, b 12.566, c 15.187, α 113.0, β 97.9, γ 92.9
Sn 0.195 0.465 0.953
Se 0.999 0.969 0.156
Se 0.928 0.092 0.944
Si 0.835 0.135 0.256
Se 0.614 0.076 0.360
Se 0.514 0.655 0.059
Sn 0.429 0.700 0.396
O 0.214 0.212 0.510
Se 0.141 0.776 0.283
Si 0.036 0.801 0.604
Se 0.786 0.189 0.656
Se 0.778 0.878 0.510
Si 0.579 0.347 0.751
Se 0.427 0.283 0.859
Se 0.340 0.965 0.705
Si 0.735 0.018 0.041
Se 0.007 0.400 0.077
Se 0.864 0.520 0.831
Sn 0.816 0.588 0.176
Se 0.612 0.513 0.291
Se 0.556 0.179 0.142
Si 0.427 0.244 0.445
Se 0.205 0.633 0.513
Se 0.163 0.299 0.335
Si 0.054 0.294 0.598
Se 0.829 0.736 0.706
Se 0.760 0.401 0.541
Sn 0.139 0.916 0.833
Se 0.456 0.847 0.946
O 0.312 0.376 0.686
Energy 8.36 meV per atom.

O10: a 4.699, b 12.643, c 15.147, α 112.7, β 97.1, γ 95.1
Sn 0.204 0.467 0.959
Se 0.989 0.974 0.161
Se 0.935 0.092 0.948
Si 0.836 0.139 0.260
Se 0.604 0.081 0.364
Se 0.567 0.649 0.066
Sn 0.423 0.691 0.375
O 0.212 0.216 0.514
Se 0.111 0.755 0.261
Sn 0.028 0.795 0.595
Se 0.776 0.190 0.659
Se 0.748 0.880 0.489
Si 0.582 0.348 0.757
Se 0.414 0.284 0.864
Se 0.365 0.976 0.717
Si 0.730 0.020 0.046
Se 0.976 0.412 0.083
Se 0.884 0.520 0.835
Si 0.819 0.582 0.168
Se 0.628 0.514 0.271
Se 0.563 0.181 0.146
Si 0.431 0.248 0.449
Se 0.221 0.614 0.492
Se 0.178 0.303 0.338
Si 0.058 0.297 0.603
Se 0.803 0.732 0.716
Se 0.777 0.405 0.547
Sn 0.132 0.915 0.837
Se 0.435 0.850 0.953
O 0.322 0.378 0.691
Energy 9.57 meV per atom.

O11: a 4.720, b 12.470, c 15.008, α 112.0, β 98.8, γ 91.2
Sn 0.209 0.479 0.976
Se 0.026 0.951 0.155
Se 0.931 0.084 0.909
Sn 0.836 0.137 0.266
Se 0.606 0.080 0.388
Se 0.556 0.661 0.081
Si 0.419 0.688 0.380
O 0.221 0.227 0.530
Se 0.126 0.754 0.278
Si 0.018 0.785 0.574
Se 0.807 0.203 0.678
Se 0.713 0.852 0.476
Si 0.593 0.361 0.772
Se 0.441 0.296 0.881
Se 0.311 0.949 0.671
Sn 0.730 0.005 0.023
Se 0.987 0.419 0.098
Se 0.869 0.533 0.849
Si 0.820 0.591 0.186
Se 0.615 0.526 0.288
Se 0.521 0.185 0.133
Si 0.436 0.255 0.463
Se 0.226 0.624 0.484
Se 0.200 0.315 0.349
Si 0.065 0.309 0.618
Se 0.827 0.721 0.679
Se 0.760 0.413 0.556
Sn 0.130 0.900 0.803
Se 0.428 0.817 0.915
O 0.321 0.390 0.705
Energy 10.81 meV per atom.

O12: a 4.708, b 12.698, c 15.038, α 112.2, β 97.7, γ 93.9
Si 0.206 0.464 0.962
Se 0.996 0.962 0.145
Se 0.918 0.088 0.935
Sn 0.840 0.142 0.266
Se 0.593 0.085 0.386
Se 0.516 0.629 0.052
Sn 0.412 0.681 0.364
O 0.219 0.229 0.530
Se 0.087 0.745 0.248
Sn 0.021 0.791 0.586
Se 0.793 0.201 0.675
Se 0.724 0.869 0.476
Si 0.596 0.356 0.774
Se 0.397 0.299 0.881
Se 0.347 0.973 0.705
Si 0.724 0.017 0.036
Se 0.004 0.411 0.072
Se 0.918 0.519 0.854
Si 0.808 0.573 0.156
Se 0.634 0.505 0.262
Se 0.543 0.179 0.128
Si 0.444 0.258 0.465
Se 0.219 0.610 0.485
Se 0.227 0.318 0.352
Si 0.071 0.309 0.620
Se 0.805 0.731 0.710
Se 0.784 0.414 0.561
Sn 0.126 0.913 0.828
Se 0.438 0.848 0.944
O 0.339 0.388 0.706
Energy 15.53 meV per atom.

O13: a 4.808, b 12.264, c 15.111, α 113.2, β 99.0, γ 90.8
Sn 0.205 0.478 0.973
Se 0.020 0.956 0.149
Se 0.961 0.074 0.904
Si 0.834 0.125 0.245
Se 0.651 0.056 0.346
Se 0.541 0.664 0.080
Sn 0.418 0.699 0.389
O 0.199 0.208 0.529
Se 0.084 0.768 0.275
Si 0.025 0.797 0.595
Se 0.806 0.198 0.676
Se 0.754 0.881 0.505
Si 0.594 0.358 0.772
Se 0.444 0.292 0.878
Se 0.322 0.957 0.703
Sn 0.725 0.002 0.014
Se 0.994 0.419 0.094
Se 0.867 0.535 0.850
Si 0.813 0.593 0.181
Se 0.636 0.518 0.280
Se 0.539 0.182 0.138
Sn 0.450 0.246 0.449
Se 0.209 0.627 0.504
Se 0.115 0.300 0.327
Si 0.071 0.302 0.619
Se 0.835 0.741 0.703
Se 0.791 0.424 0.568
Si 0.130 0.901 0.810
Se 0.391 0.819 0.904
O 0.326 0.387 0.705
Energy 29.86 meV per atom.

O14: a 4.805, b 12.322, c 15.070, α 112.9, β 98.6, γ 92.0
Sn 0.210 0.482 0.976
Se 0.999 0.961 0.150
Se 0.919 0.085 0.937
Si 0.830 0.129 0.249
Se 0.616 0.072 0.353
Se 0.532 0.673 0.082
Si 0.433 0.700 0.403
O 0.217 0.212 0.502
Se 0.179 0.779 0.307
Si 0.031 0.793 0.596
Se 0.809 0.177 0.640
Se 0.739 0.864 0.500
Sn 0.603 0.353 0.758
Se 0.392 0.286 0.876
Se 0.327 0.960 0.697
Si 0.730 0.008 0.034
Se 0.003 0.407 0.091
Se 0.901 0.549 0.856
Sn 0.828 0.599 0.198
Se 0.593 0.528 0.310
Se 0.544 0.171 0.133
Si 0.422 0.242 0.436
Se 0.229 0.631 0.501
Se 0.150 0.295 0.324
Si 0.054 0.297 0.589
Se 0.837 0.724 0.696
Se 0.746 0.402 0.531
Sn 0.137 0.907 0.826
Se 0.460 0.835 0.937
O 0.280 0.390 0.678
Energy 30.69 meV per atom.

O15: a 4.831, b 12.322, c 14.980, α 112.5, β 99.1, γ 90.9
Si 0.210 0.481 0.979
Se 0.005 0.946 0.132
Se 0.903 0.081 0.924
Sn 0.833 0.129 0.255
Se 0.602 0.071 0.374
Se 0.484 0.654 0.066
Si 0.424 0.696 0.393
O 0.222 0.220 0.517
Se 0.162 0.775 0.295
Si 0.024 0.789 0.586
Se 0.826 0.186 0.658
Se 0.723 0.859 0.490
Sn 0.614 0.361 0.776
Se 0.382 0.305 0.895
Se 0.314 0.955 0.685
Si 0.725 0.005 0.023
Se 0.029 0.411 0.080
Se 0.937 0.548 0.873
Sn 0.819 0.594 0.187
Se 0.595 0.525 0.302
Se 0.528 0.169 0.117
Si 0.432 0.248 0.451
Se 0.227 0.628 0.493
Se 0.194 0.308 0.337
Si 0.065 0.305 0.605
Se 0.839 0.722 0.689
Se 0.751 0.406 0.543
Sn 0.129 0.905 0.816
Se 0.459 0.833 0.928
O 0.292 0.398 0.693
Energy 32.25 meV per atom.

O16: a 4.899, b 12.264, c 14.914, α 113.0, β 99.7, γ 89.4
Si 0.216 0.489 0.994
Se 0.007 0.931 0.112
Se 0.921 0.062 0.907
Sn 0.841 0.117 0.237
Se 0.637 0.053 0.357
Se 0.510 0.656 0.082
Si 0.403 0.690 0.377
O 0.209 0.218 0.530
Se 0.095 0.760 0.281
Sn 0.006 0.787 0.581
Se 0.836 0.195 0.671
Se 0.649 0.865 0.478
Sn 0.626 0.369 0.794
Se 0.388 0.311 0.910
Se 0.312 0.964 0.709
Si 0.721 0.995 0.006
Se 0.013 0.427 0.095
Se 0.944 0.557 0.888
Si 0.809 0.593 0.185
Se 0.623 0.528 0.287
Se 0.526 0.161 0.102
Sn 0.460 0.253 0.451
Se 0.257 0.611 0.478
Se 0.153 0.307 0.321
Si 0.082 0.313 0.621
Se 0.851 0.733 0.714
Se 0.788 0.430 0.566
Si 0.130 0.900 0.813
Se 0.430 0.830 0.911
O 0.308 0.405 0.709
Energy 61.66 meV per atom.

## Every temperature

Canonical Monte Carlo (mchammer), cooling 16 boxes of 12×6×4 cells with 2880 shared sites, for about 50 kept sweeps at each temperature. Energies are from the lowest ordering in DFT, and ± is the standard error over the boxes. Vibrations are left out. The random limit has 54.95 meV per atom (its height over that ordering's fitted energy varies by ± 1.05 over refits), and an entropy of 0.2243 k per atom, from which the rest is integrated. Its error grows on cooling, and can take it below zero
| T (K) | Energy (meV/atom) | Heat capacity (k per shared site) | Entropy (k/atom) | Free energy (meV/atom) |
| --- | --- | --- | --- | --- |
| 40000 | 47.49 ± 0.09 | 0.006 ± 0.001 | 0.2233 | −722.06 |
| 16000 | 37.05 ± 0.06 | 0.029 ± 0.003 | 0.2180 | −263.46 |
| 9000 | 28.14 ± 0.08 | 0.058 ± 0.004 | 0.2090 | −133.94 |
| 6000 | 21.50 ± 0.08 | 0.089 ± 0.005 | 0.1983 | −81.02 |
| 4000 | 15.53 ± 0.05 | 0.112 ± 0.010 | 0.1839 | −47.84 |
| 3000 | 11.98 ± 0.03 | 0.122 ± 0.008 | 0.1718 | −32.44 |
| 2400 | 9.79 ± 0.03 | 0.130 ± 0.010 | 0.1623 | −23.77 |
| 2000 | 8.23 ± 0.03 | 0.128 ± 0.009 | 0.1540 | −18.31 |
| 1700 | 7.20 ± 0.02 | 0.090 ± 0.009 | 0.1475 | −14.41 |
| 1450 | 6.36 ± 0.02 | 0.119 ± 0.010 | 0.1413 | −11.29 |
| 1200 | 5.42 ± 0.02 | 0.125 ± 0.011 | 0.1330 | −8.33 |
| 1050 | 4.79 ± 0.01 | 0.148 ± 0.010 | 0.1264 | −6.65 |
| 900 | 4.02 ± 0.01 | 0.170 ± 0.004 | 0.1172 | −5.07 |
| 860 | 3.83 ± 0.01 | 0.181 ± 0.007 | 0.1147 | −4.67 |
| 825 | 3.64 ± 0.01 | 0.185 ± 0.008 | 0.1121 | −4.33 |
| 780 | 3.37 ± 0.01 | 0.205 ± 0.008 | 0.1082 | −3.90 |
| 756 | 3.23 ± 0.01 | 0.214 ± 0.008 | 0.1060 | −3.68 |
| 722 | 3.02 ± 0.01 | 0.209 ± 0.010 | 0.1027 | −3.37 |
| 680 | 2.79 ± 0.00 | 0.216 ± 0.010 | 0.0989 | −3.01 |
| 653 | 2.62 ± 0.01 | 0.205 ± 0.007 | 0.0960 | −2.78 |
| 619 | 2.41 ± 0.01 | 0.198 ± 0.008 | 0.0922 | −2.51 |
| 600 | 2.30 ± 0.01 | 0.201 ± 0.010 | 0.0901 | −2.36 |
| 584 | 2.22 ± 0.01 | 0.188 ± 0.008 | 0.0884 | −2.23 |
| 550 | 2.03 ± 0.00 | 0.193 ± 0.010 | 0.0845 | −1.98 |
| 520 | 1.86 ± 0.00 | 0.169 ± 0.007 | 0.0810 | −1.77 |
| 450 | 1.53 ± 0.01 | 0.163 ± 0.016 | 0.0731 | −1.30 |
| 390 | 1.26 ± 0.01 | 0.127 ± 0.010 | 0.0654 | −0.94 |
| 340 | 1.03 ± 0.00 | 0.124 ± 0.010 | 0.0581 | −0.67 |
| 300 | 0.85 ± 0.01 | 0.135 ± 0.014 | 0.0514 | −0.48 |
| 260 | 0.64 ± 0.01 | 0.168 ± 0.030 | 0.0430 | −0.32 |
| 225 | 0.46 ± 0.01 | 0.087 ± 0.009 | 0.0340 | −0.20 |
| 195 | 0.30 ± 0.01 | 0.115 ± 0.014 | 0.0252 | −0.13 |
| 170 | 0.21 ± 0.01 | 0.055 ± 0.006 | 0.0193 | −0.08 |
| 145 | 0.13 ± 0.00 | 0.049 ± 0.005 | 0.0137 | −0.04 |
| 125 | 0.07 ± 0.00 | 0.039 ± 0.008 | 0.0083 | −0.02 |
| 105 | 0.03 ± 0.00 | 0.021 ± 0.007 | 0.0049 | −0.01 |
| 90 | 0.01 ± 0.00 | 0.014 ± 0.004 | 0.0026 | 0.00 |
| 75 | 0.00 ± 0.00 | 0.010 ± 0.003 | 0.0009 | 0.00 |
| 62 | −0.01 ± 0.00 | 0.010 ± 0.004 | −0.0006 | 0.00 |
| 50 | −0.01 ± 0.00 | 0.006 ± 0.003 | −0.0017 | 0.00 |
| 40 | −0.01 ± 0.00 | 0.001 ± 0.001 | −0.0021 | −0.01 |

Order of Si/Sn in those boxes. α is the Warren–Cowley parameter of a shell, with its number of neighbours: negative where unlike neighbours are commoner than by chance. The strongest wave's share of the occupations' variance, and the correlation beyond a quarter of the box along each axis (a root mean square), are near 0 without long-range order. Both leave out the order that comes from each element's preference for kinds of site, which the next table has, so they are also 0 in a crystal that is fully ordered in that way
| T (K) | α at 3.13 Å (0.8) | α at 3.46 Å (0.4) | α at 3.63 Å (2.4) | α at 4.54 Å (0.2) | α at 4.86 Å (2.4) | Strongest wave | Far along a | Far along b | Far along c |
| --- | --- | --- | --- | --- | --- | --- | --- | --- | --- |
| 40000 | 0.021 | 0.059 | −0.014 | 0.030 | 0.013 | 0.014 | 0.02 | 0.02 | 0.02 |
| 16000 | 0.075 | 0.193 | −0.038 | 0.103 | 0.033 | 0.014 | 0.02 | 0.02 | 0.02 |
| 9000 | 0.157 | 0.357 | −0.061 | 0.188 | 0.057 | 0.013 | 0.02 | 0.02 | 0.02 |
| 6000 | 0.248 | 0.537 | −0.087 | 0.328 | 0.085 | 0.012 | 0.02 | 0.02 | 0.02 |
| 4000 | 0.346 | 0.736 | −0.126 | 0.555 | 0.119 | 0.012 | 0.02 | 0.02 | 0.02 |
| 3000 | 0.412 | 0.860 | −0.160 | 0.742 | 0.145 | 0.011 | 0.02 | 0.02 | 0.02 |
| 2400 | 0.451 | 0.925 | −0.190 | 0.858 | 0.170 | 0.011 | 0.02 | 0.02 | 0.02 |
| 2000 | 0.477 | 0.964 | −0.219 | 0.930 | 0.188 | 0.011 | 0.02 | 0.02 | 0.02 |
| 1700 | 0.495 | 0.984 | −0.241 | 0.969 | 0.204 | 0.010 | 0.01 | 0.02 | 0.02 |
| 1450 | 0.512 | 0.991 | −0.258 | 0.983 | 0.218 | 0.010 | 0.01 | 0.02 | 0.01 |
| 1200 | 0.540 | 0.997 | −0.283 | 0.995 | 0.238 | 0.010 | 0.01 | 0.01 | 0.01 |
| 1050 | 0.564 | 0.999 | −0.298 | 0.998 | 0.260 | 0.009 | 0.01 | 0.01 | 0.01 |
| 900 | 0.605 | 1.000 | −0.317 | 1.000 | 0.291 | 0.009 | 0.01 | 0.01 | 0.01 |
| 860 | 0.617 | 1.000 | −0.323 | 1.000 | 0.297 | 0.009 | 0.01 | 0.01 | 0.01 |
| 825 | 0.627 | 1.000 | −0.327 | 1.000 | 0.308 | 0.008 | 0.01 | 0.01 | 0.01 |
| 780 | 0.644 | 1.000 | −0.334 | 1.000 | 0.320 | 0.008 | 0.01 | 0.01 | 0.01 |
| 756 | 0.655 | 1.000 | −0.337 | 1.000 | 0.328 | 0.008 | 0.01 | 0.01 | 0.01 |
| 722 | 0.668 | 1.000 | −0.341 | 1.000 | 0.339 | 0.008 | 0.01 | 0.01 | 0.01 |
| 680 | 0.686 | 1.000 | −0.347 | 1.000 | 0.351 | 0.008 | 0.01 | 0.01 | 0.01 |
| 653 | 0.700 | 1.000 | −0.351 | 1.000 | 0.361 | 0.008 | 0.01 | 0.01 | 0.01 |
| 619 | 0.715 | 1.000 | −0.352 | 1.000 | 0.374 | 0.008 | 0.01 | 0.01 | 0.01 |
| 600 | 0.725 | 1.000 | −0.355 | 1.000 | 0.380 | 0.008 | 0.01 | 0.01 | 0.01 |
| 584 | 0.731 | 1.000 | −0.355 | 1.000 | 0.386 | 0.007 | 0.01 | 0.01 | 0.01 |
| 550 | 0.747 | 1.000 | −0.359 | 1.000 | 0.399 | 0.007 | 0.01 | 0.01 | 0.01 |
| 520 | 0.764 | 1.000 | −0.362 | 1.000 | 0.411 | 0.007 | 0.01 | 0.01 | 0.01 |
| 450 | 0.790 | 1.000 | −0.362 | 1.000 | 0.432 | 0.007 | 0.01 | 0.01 | 0.01 |
| 390 | 0.816 | 1.000 | −0.359 | 1.000 | 0.457 | 0.007 | 0.01 | 0.01 | 0.01 |
| 340 | 0.838 | 1.000 | −0.353 | 1.000 | 0.479 | 0.007 | 0.01 | 0.01 | 0.01 |
| 300 | 0.858 | 1.000 | −0.351 | 1.000 | 0.502 | 0.006 | 0.01 | 0.01 | 0.01 |
| 260 | 0.885 | 1.000 | −0.349 | 1.000 | 0.529 | 0.006 | 0.01 | 0.01 | 0.01 |
| 225 | 0.913 | 1.000 | −0.350 | 1.000 | 0.558 | 0.004 | 0.01 | 0.01 | 0.01 |
| 195 | 0.939 | 1.000 | −0.358 | 1.000 | 0.586 | 0.003 | 0.00 | 0.00 | 0.00 |
| 170 | 0.955 | 1.000 | −0.364 | 1.000 | 0.603 | 0.002 | 0.00 | 0.00 | 0.00 |
| 145 | 0.970 | 1.000 | −0.371 | 1.000 | 0.618 | 0.001 | 0.00 | 0.00 | 0.00 |
| 125 | 0.982 | 1.000 | −0.377 | 1.000 | 0.631 | 0.001 | 0.00 | 0.00 | 0.00 |
| 105 | 0.989 | 1.000 | −0.381 | 1.000 | 0.639 | 0.000 | 0.00 | 0.00 | 0.00 |
| 90 | 0.992 | 1.000 | −0.384 | 1.000 | 0.644 | 0.000 | 0.00 | 0.00 | 0.00 |
| 75 | 0.995 | 1.000 | −0.386 | 1.000 | 0.647 | 0.000 | 0.00 | 0.00 | 0.00 |
| 62 | 0.997 | 1.000 | −0.387 | 1.000 | 0.649 | 0.000 | 0.00 | 0.00 | 0.00 |
| 50 | 0.998 | 1.000 | −0.388 | 1.000 | 0.650 | 0.000 | 0.00 | 0.00 | 0.00 |
| 40 | 0.998 | 1.000 | −0.388 | 1.000 | 0.650 | 0.000 | 0.00 | 0.00 | 0.00 |

The three sizes side by side, as 6×2×2 / 6×6×2 / 12×6×4 cells, with about 2667 / 509 / 50 kept sweeps at each temperature. A larger box whose energy stays above a smaller one's may have fallen out of equilibrium, and its entropy is then too high
| T (K) | Energy (meV/atom) | Heat capacity (k per shared site) | Strongest wave of Si/Sn |
| --- | --- | --- | --- |
| 40000 | 47.37 / 47.53 / 47.49 | 0.01 / 0.01 / 0.01 | 0.12 / 0.05 / 0.01 |
| 16000 | 37.23 / 37.36 / 37.05 | 0.03 / 0.03 / 0.03 | 0.12 / 0.05 / 0.01 |
| 9000 | 28.06 / 28.13 / 28.14 | 0.06 / 0.07 / 0.06 | 0.12 / 0.05 / 0.01 |
| 6000 | 21.40 / 21.50 / 21.50 | 0.09 / 0.09 / 0.09 | 0.11 / 0.04 / 0.01 |
| 4000 | 15.48 / 15.56 / 15.53 | 0.11 / 0.12 / 0.11 | 0.10 / 0.04 / 0.01 |
| 3000 | 11.87 / 11.97 / 11.98 | 0.13 / 0.13 / 0.12 | 0.10 / 0.04 / 0.01 |
| 2400 | 9.66 / 9.74 / 9.79 | 0.13 / 0.13 / 0.13 | 0.09 / 0.04 / 0.01 |
| 2000 | 8.20 / 8.26 / 8.23 | 0.12 / 0.12 / 0.13 | 0.09 / 0.04 / 0.01 |
| 1700 | 7.15 / 7.21 / 7.20 | 0.12 / 0.12 / 0.09 | 0.09 / 0.03 / 0.01 |
| 1450 | 6.29 / 6.36 / 6.36 | 0.12 / 0.13 / 0.12 | 0.08 / 0.03 / 0.01 |
| 1200 | 5.38 / 5.40 / 5.42 | 0.14 / 0.14 / 0.12 | 0.08 / 0.03 / 0.01 |
| 1050 | 4.73 / 4.77 / 4.79 | 0.16 / 0.17 / 0.15 | 0.08 / 0.03 / 0.01 |
| 900 | 4.02 / 4.03 / 4.02 | 0.18 / 0.19 / 0.17 | 0.07 / 0.03 / 0.01 |
| 860 | 3.80 / 3.81 / 3.83 | 0.19 / 0.19 / 0.18 | 0.07 / 0.03 / 0.01 |
| 825 | 3.60 / 3.62 / 3.64 | 0.19 / 0.20 / 0.18 | 0.07 / 0.03 / 0.01 |
| 780 | 3.35 / 3.36 / 3.37 | 0.20 / 0.20 / 0.21 | 0.07 / 0.03 / 0.01 |
| 756 | 3.23 / 3.22 / 3.23 | 0.19 / 0.20 / 0.21 | 0.06 / 0.03 / 0.01 |
| 722 | 3.00 / 3.02 / 3.02 | 0.20 / 0.21 / 0.21 | 0.06 / 0.03 / 0.01 |
| 680 | 2.76 / 2.78 / 2.79 | 0.20 / 0.21 / 0.22 | 0.06 / 0.03 / 0.01 |
| 653 | 2.60 / 2.61 / 2.62 | 0.20 / 0.20 / 0.20 | 0.06 / 0.02 / 0.01 |
| 619 | 2.41 / 2.42 / 2.41 | 0.20 / 0.20 / 0.20 | 0.06 / 0.02 / 0.01 |
| 600 | 2.30 / 2.30 / 2.30 | 0.20 / 0.20 / 0.20 | 0.06 / 0.02 / 0.01 |
| 584 | 2.20 / 2.22 / 2.22 | 0.20 / 0.20 / 0.19 | 0.06 / 0.02 / 0.01 |
| 550 | 2.02 / 2.03 / 2.03 | 0.19 / 0.19 / 0.19 | 0.05 / 0.02 / 0.01 |
| 520 | 1.86 / 1.87 / 1.86 | 0.18 / 0.18 / 0.17 | 0.05 / 0.02 / 0.01 |
| 450 | 1.52 / 1.52 / 1.53 | 0.16 / 0.16 / 0.16 | 0.05 / 0.02 / 0.01 |
| 390 | 1.25 / 1.25 / 1.26 | 0.15 / 0.15 / 0.13 | 0.05 / 0.02 / 0.01 |
| 340 | 1.02 / 1.03 / 1.03 | 0.15 / 0.16 / 0.12 | 0.04 / 0.02 / 0.01 |
| 300 | 0.83 / 0.84 / 0.85 | 0.17 / 0.15 / 0.13 | 0.04 / 0.02 / 0.01 |
| 260 | 0.62 / 0.64 / 0.64 | 0.19 / 0.18 / 0.17 | 0.03 / 0.02 / 0.01 |
| 225 | 0.42 / 0.45 / 0.46 | 0.18 / 0.20 / 0.09 | 0.02 / 0.01 / 0.00 |
| 195 | 0.26 / 0.28 / 0.30 | 0.16 / 0.16 / 0.12 | 0.01 / 0.01 / 0.00 |
| 170 | 0.15 / 0.19 / 0.21 | 0.14 / 0.13 / 0.06 | 0.01 / 0.00 / 0.00 |
| 145 | 0.05 / 0.08 / 0.13 | 0.10 / 0.08 / 0.05 | 0.00 / 0.00 / 0.00 |
| 125 | 0.01 / 0.04 / 0.07 | 0.06 / 0.08 / 0.04 | 0.00 / 0.00 / 0.00 |
| 105 | −0.02 / 0.00 / 0.03 | 0.01 / 0.04 / 0.02 | 0.00 / 0.00 / 0.00 |
| 90 | −0.02 / −0.02 / 0.01 | 0.00 / 0.02 / 0.01 | 0.00 / 0.00 / 0.00 |
| 75 | −0.02 / −0.02 / 0.00 | 0.00 / 0.00 / 0.01 | 0.00 / 0.00 / 0.00 |
| 62 | −0.02 / −0.02 / −0.01 | 0.00 / 0.00 / 0.01 | 0.00 / 0.00 / 0.00 |
| 50 | −0.02 / −0.02 / −0.01 | 0.00 / 0.00 / 0.01 | 0.00 / 0.00 / 0.00 |
| 40 | −0.02 / −0.02 / −0.01 | 0.00 / 0.00 / 0.00 | 0.00 / 0.00 / 0.00 |
